# Thermodynamic integration for S8: In4TeCl16

Its self-consistent runs, the preliminary ones and those for corrections included. Energies and band edges depend on the cutoff and k-points, and different programs and functionals share no zero
| Program | Functional | Cutoff (eV) | Cell | Å³/atom | k-points | Energy (eV) | Pressure (GPa) | Largest force (eV/Å) |
| --- | --- | --- | --- | --- | --- | --- | --- | --- |
| VASP | r2scan+rvv10 | 600 | In8Te2Cl32 | 29.818 | 6 | −465.39717 | 0.093 | 0.0271 |
| VASP | r2scan+rvv10 | 600 | In16Te4Cl64 | 37.471 | 3 | −903.32205 | −0.719 | 3.5974 |
| VASP | r2scan+rvv10 | 600 | In16Te4Cl64 | 36.076 | 4 | −906.96699 | −0.276 | 3.1645 |
| VASP | r2scan+rvv10 | 600 | In16Te4Cl64 | 41.657 | 4 | −888.99535 | −0.356 | 5.7192 |
| VASP | r2scan+rvv10 | 600 | In16Te4Cl64 | 30.714 | 3 | −927.37692 | 0.002 | 1.4975 |
| VASP | r2scan+rvv10 | 600 | In16Te4Cl64 | 46.061 | 4 | −881.70869 | 0.479 | 4.0190 |
| VASP | r2scan+rvv10 | 600 | In16Te4Cl64 | 43.218 | 4 | −897.28103 | 0.185 | 7.6995 |
| VASP | r2scan+rvv10 | 600 | In16Te4Cl64 | 33.861 | 3 | −913.38861 | −0.721 | 3.0430 |
| VASP | r2scan+rvv10 | 600 | In16Te4Cl64 | 31.707 | 4 | −919.71530 | −0.346 | 2.3934 |
| VASP | r2scan+rvv10 | 600 | In16Te4Cl64 | 41.548 | 4 | −892.69609 | 0.117 | 5.0946 |
| VASP | r2scan+rvv10 | 600 | In16Te4Cl64 | 31.994 | 3 | −921.85546 | −0.834 | 2.4782 |
| VASP | r2scan+rvv10 | 600 | In16Te4Cl64 | 30.975 | 4 | −926.37469 | −0.070 | 1.6443 |
| VASP | r2scan+rvv10 | 600 | In16Te4Cl64 | 31.159 | 4 | −922.58689 | 0.195 | 2.2477 |
| VASP | r2scan+rvv10 | 600 | In16Te4Cl64 | 49.780 | 3 | −888.27397 | −0.209 | 4.5880 |
